# Ordering by a cluster expansion and Monte Carlo: SmMgScInF11

DFT here is VASP in r²SCAN+rVV10.

## The cells

The lattice of SmMgScInF11 (F2), in its primitive cell (Å, degrees and fractional coordinates), with the shared sites' fillings Mg 0.25, Sc 0.25, In 0.25, Sm 0.25
P1; a 5.560, b 6.622, c 16.867, α 90.5, β 91.8, γ 90.1
Mg/Sc/In/Sm 0.346 0.996 0.116
Mg/Sc/In/Sm 0.843 0.994 0.281
Mg/Sc/In/Sm 0.092 0.494 0.026
Mg/Sc/In/Sm 0.608 0.499 0.199
F 0.088 0.007 0.198
F 0.598 0.967 0.031
F 0.865 0.674 0.281
F 0.831 0.305 0.293
F 0.365 0.530 0.106
F 0.127 0.821 0.042
F 0.858 0.656 0.945
F 0.337 0.481 0.277
F 0.869 0.512 0.118
F 0.547 0.817 0.197
F 0.577 0.186 0.182
Mg/Sc/In/Sm 0.348 0.993 0.449
Mg/Sc/In/Sm 0.824 0.988 0.610
Mg/Sc/In/Sm 0.088 0.485 0.361
Mg/Sc/In/Sm 0.611 0.487 0.536
F 0.081 0.997 0.529
F 0.606 0.977 0.367
F 0.867 0.669 0.617
F 0.872 0.296 0.626
F 0.366 0.470 0.446
F 0.150 0.166 0.375
F 0.152 0.788 0.386
F 0.352 0.483 0.617
F 0.867 0.483 0.455
F 0.563 0.800 0.523
F 0.578 0.171 0.524
Mg/Sc/In/Sm 0.352 0.001 0.783
Mg/Sc/In/Sm 0.845 0.985 0.946
Mg/Sc/In/Sm 0.086 0.499 0.698
Mg/Sc/In/Sm 0.596 0.504 0.864
F 0.119 0.995 0.873
F 0.566 0.988 0.688
F 0.584 0.853 0.865
F 0.180 0.205 0.053
F 0.304 0.685 0.766
F 0.253 0.293 0.764
F 0.068 0.969 0.700
F 0.328 0.492 0.937
F 0.827 0.539 0.778
F 0.618 0.215 0.840
F 0.841 0.286 0.966

The last line of VASP's OSZICAR on the fine mesh, in eV for the primitive cell
F2-67, 45 atoms: 1 F= -.47330915E+03 E0= -.47330915E+03  d E =-.371753E-53
F2-1, 45 atoms: 1 F= -.47327521E+03 E0= -.47327521E+03  d E =-.314712E-50
O3, 45 atoms: 1 F= -.47287509E+03 E0= -.47287509E+03  d E =-.101991E-12
O4, 45 atoms: 1 F= -.47282979E+03 E0= -.47282979E+03  d E =-.126432E-13
O5, 45 atoms: 1 F= -.47263136E+03 E0= -.47263136E+03  d E =-.179319E-12
O6, 45 atoms: 1 F= -.47263131E+03 E0= -.47263131E+03  d E =-.105632E-50
O7, 45 atoms: 1 F= -.47259972E+03 E0= -.47259972E+03  d E =-.399458E-49
O8, 45 atoms: 1 F= -.47249764E+03 E0= -.47249764E+03  d E =-.134534E-38
O9, 45 atoms: 1 F= -.47247008E+03 E0= -.47247008E+03  d E =-.884753E-20
O10, 45 atoms: 1 F= -.47246854E+03 E0= -.47246854E+03  d E =-.338877E-36
O11, 45 atoms: 1 F= -.47240595E+03 E0= -.47240595E+03  d E =-.205415E-50
O12, 45 atoms: 1 F= -.47238587E+03 E0= -.47238587E+03  d E =-.251899E-37
O13, 45 atoms: 1 F= -.47238471E+03 E0= -.47238471E+03  d E =-.373002E-25
O14, 45 atoms: 1 F= -.47231420E+03 E0= -.47231420E+03  d E =-.222321E-18
F2-361, 45 atoms: 1 F= -.47196763E+03 E0= -.47196763E+03  d E =-.289508E-53

Orderings in DFT, in meV per atom from the lowest. Those without an earlier name are named O with their rank
| Ordering | Atoms | Space group | Volume (Å³/atom) | Gap in r²SCAN+rVV10 (eV) | DFT | Predicted with it left out |
| --- | --- | --- | --- | --- | --- | --- |
| F2-67 | 45 | P1 | 13.50 | 6.047 | 0.00 | 14.36 |
| F2-1 | 45 | P1 | 13.48 | 6.529 | 0.75 | 14.47 |
| O3 | 45 | P1 | 13.35 | 5.918 | 9.65 | 15.18 |
| O4 | 45 | P1 | 13.43 | 5.711 | 10.65 | 18.72 |
| O5 | 45 | P1 | 13.30 | 5.042 | 15.06 | 14.96 |
| O6 | 45 | P1 | 13.38 | 5.831 | 15.06 | 15.63 |
| O7 | 45 | P1 | 13.59 | 6.187 | 15.77 | 11.25 |
| O8 | 45 | P1 | 13.74 | 5.812 | 18.03 | 19.25 |
| O9 | 45 | P1 | 13.44 | 5.676 | 18.65 | 14.12 |
| O10 | 45 | P1 | 13.62 | 6.242 | 18.68 | 13.17 |
| O11 | 45 | P1 | 13.60 | 6.394 | 20.07 | 15.84 |
| O12 | 45 | P1 | 13.37 | 5.216 | 20.52 | 16.83 |
| O13 | 45 | P1 | 13.66 | 6.016 | 20.54 | 15.41 |
| O14 | 45 | P1 | 13.17 | 4.672 | 22.11 | 18.95 |
| F2-361 | 45 | P1 | 13.63 | 5.750 | 29.81 | 15.42 |

## The lowest new orderings as DFT relaxed them

O3: a 5.425, b 6.734, c 16.505, α 90.0, β 94.6, γ 91.5
Mg 0.333 0.980 0.116
In 0.814 0.006 0.267
Sc 0.083 0.476 0.026
Sm 0.623 0.502 0.205
F 0.034 0.018 0.172
F 0.598 0.900 0.055
F 0.907 0.699 0.285
F 0.863 0.315 0.298
F 0.421 0.507 0.083
F 0.119 0.790 0.043
F 0.825 0.615 0.940
F 0.344 0.461 0.292
F 0.976 0.493 0.139
F 0.500 0.822 0.208
F 0.555 0.171 0.182
Sc 0.349 0.013 0.445
Sc 0.832 0.020 0.603
Mg 0.096 0.507 0.364
Sm 0.579 0.521 0.528
F 0.053 0.992 0.511
F 0.624 0.990 0.370
F 0.884 0.709 0.617
F 0.840 0.326 0.630
F 0.271 0.320 0.443
F 0.140 0.018 0.343
F 0.321 0.702 0.429
F 0.303 0.473 0.616
F 0.847 0.552 0.437
F 0.519 0.862 0.551
F 0.637 0.181 0.509
In 0.367 0.027 0.780
Sm 0.852 0.988 0.964
Mg 0.065 0.519 0.693
In 0.541 0.526 0.846
F 0.089 0.007 0.857
F 0.659 0.008 0.708
F 0.552 0.847 0.872
F 0.204 0.171 0.029
F 0.299 0.706 0.757
F 0.275 0.337 0.768
F 0.152 0.033 0.671
F 0.270 0.491 0.923
F 0.810 0.548 0.768
F 0.627 0.214 0.860
F 0.780 0.290 0.011
Energy 9.65 meV per atom.

O4: a 5.535, b 6.444, c 16.962, α 89.1, β 91.1, γ 91.7
Sm 0.332 0.971 0.118
Mg 0.833 0.978 0.291
Mg 0.093 0.522 0.041
Sc 0.627 0.522 0.211
F 0.049 0.983 0.205
F 0.588 0.044 0.019
F 0.862 0.663 0.298
F 0.824 0.296 0.276
F 0.352 0.611 0.123
F 0.054 0.822 0.027
F 0.079 0.852 0.863
F 0.355 0.499 0.289
F 0.864 0.537 0.126
F 0.592 0.850 0.213
F 0.500 0.253 0.170
Sc 0.339 0.966 0.451
Mg 0.850 0.974 0.610
In 0.074 0.432 0.364
In 0.598 0.432 0.538
F 0.095 0.009 0.534
F 0.578 1.000 0.365
F 0.829 0.660 0.598
F 0.826 0.289 0.631
F 0.342 0.322 0.449
F 0.096 0.091 0.363
F 0.132 0.717 0.418
F 0.319 0.501 0.610
F 0.841 0.370 0.453
F 0.541 0.718 0.483
F 0.580 0.087 0.538
Sm 0.371 0.976 0.786
Sm 0.909 0.070 0.941
In 0.045 0.522 0.693
Sc 0.548 0.492 0.874
F 0.262 0.234 0.882
F 0.632 0.934 0.694
F 0.612 0.811 0.884
F 0.114 0.221 0.048
F 0.332 0.599 0.783
F 0.186 0.240 0.727
F 0.104 0.850 0.689
F 0.358 0.545 0.967
F 0.798 0.548 0.781
F 0.681 0.202 0.837
F 0.837 0.437 0.953
Energy 10.65 meV per atom.

## Every temperature

Canonical Monte Carlo (mchammer), cooling 16 boxes of 12×6×2 cells with 1728 shared sites, for about 56 kept sweeps at each temperature. Energies are from the lowest ordering in DFT, and ± is the standard error over the boxes. Vibrations are left out. The random limit, as the mean of 60 random fillings of one box, has 15.77 meV per atom (its height over that ordering's fitted energy varies by ± 6.53 over refits), and an entropy of 0.3697 k per atom, from which the rest is integrated. Its error grows on cooling, and can take it below zero
| T (K) | Energy (meV/atom) | Heat capacity (k per shared site) | Entropy (k/atom) | Free energy (meV/atom) |
| --- | --- | --- | --- | --- |
| 40000 | 15.73 ± 0.01 | 0.000 ± 0.000 | 0.3697 | −1258.51 |
| 16000 | 15.69 ± 0.00 | 0.000 ± 0.000 | 0.3697 | −493.98 |
| 9000 | 15.63 ± 0.01 | 0.001 ± 0.000 | 0.3696 | −271.01 |
| 6000 | 15.56 ± 0.01 | 0.001 ± 0.000 | 0.3695 | −175.48 |
| 4000 | 15.46 ± 0.00 | 0.003 ± 0.000 | 0.3692 | −111.82 |
| 3000 | 15.34 ± 0.01 | 0.007 ± 0.001 | 0.3688 | −80.01 |
| 2400 | 15.23 ± 0.01 | 0.010 ± 0.001 | 0.3684 | −60.95 |
| 2000 | 15.09 ± 0.01 | 0.017 ± 0.001 | 0.3676 | −48.27 |
| 1700 | 14.96 ± 0.01 | 0.025 ± 0.002 | 0.3668 | −38.77 |
| 1450 | 14.74 ± 0.01 | 0.040 ± 0.002 | 0.3652 | −30.89 |
| 1200 | 14.45 ± 0.01 | 0.070 ± 0.004 | 0.3626 | −23.05 |
| 1050 | 14.07 ± 0.01 | 0.128 ± 0.009 | 0.3587 | −18.38 |
| 900 | 13.43 ± 0.02 | 0.246 ± 0.020 | 0.3510 | −13.79 |
| 780 | 12.31 ± 0.03 | 0.485 ± 0.040 | 0.3355 | −10.24 |
| 680 | 10.72 ± 0.02 | 0.606 ± 0.054 | 0.3101 | −7.45 |
| 600 | 9.01 ± 0.02 | 0.930 ± 0.065 | 0.2789 | −5.41 |
| 568 | 8.28 ± 0.02 | 0.960 ± 0.063 | 0.2644 | −4.66 |
| 545 | 7.70 ± 0.02 | 0.969 ± 0.062 | 0.2523 | −4.15 |
| 520 | 7.06 ± 0.02 | 0.982 ± 0.029 | 0.2385 | −3.62 |
| 499 | 6.56 ± 0.02 | 1.091 ± 0.053 | 0.2270 | −3.20 |
| 477 | 5.94 ± 0.02 | 1.150 ± 0.057 | 0.2121 | −2.78 |
| 450 | 5.06 ± 0.02 | 1.317 ± 0.112 | 0.1902 | −2.31 |
| 431 | 4.41 ± 0.02 | 1.172 ± 0.078 | 0.1729 | −2.02 |
| 409 | 3.78 ± 0.02 | 1.029 ± 0.079 | 0.1557 | −1.70 |
| 390 | 3.28 ± 0.02 | 1.020 ± 0.059 | 0.1411 | −1.46 |
| 363 | 2.60 ± 0.02 | 0.940 ± 0.092 | 0.1201 | −1.16 |
| 340 | 2.12 ± 0.02 | 0.648 ± 0.060 | 0.1044 | −0.93 |
| 300 | 1.46 ± 0.02 | 0.429 ± 0.054 | 0.0800 | −0.61 |
| 260 | 1.01 ± 0.02 | 0.306 ± 0.035 | 0.0615 | −0.37 |
| 225 | 0.70 ± 0.01 | 0.200 ± 0.042 | 0.0463 | −0.20 |
| 195 | 0.49 ± 0.01 | 0.175 ± 0.047 | 0.0347 | −0.10 |
| 170 | 0.34 ± 0.01 | 0.085 ± 0.017 | 0.0254 | −0.03 |
| 145 | 0.24 ± 0.01 | 0.083 ± 0.017 | 0.0182 | 0.02 |
| 125 | 0.16 ± 0.01 | 0.076 ± 0.017 | 0.0112 | 0.04 |
| 105 | 0.10 ± 0.01 | 0.040 ± 0.012 | 0.0053 | 0.06 |
| 90 | 0.08 ± 0.00 | 0.021 ± 0.005 | 0.0022 | 0.06 |
| 75 | 0.07 ± 0.00 | 0.024 ± 0.010 | 0.0003 | 0.06 |
| 62 | 0.05 ± 0.01 | 0.026 ± 0.013 | −0.0023 | 0.06 |
| 50 | 0.04 ± 0.00 | 0.023 ± 0.013 | −0.0039 | 0.06 |
| 40 | 0.04 ± 0.00 | 0.056 ± 0.038 | −0.0057 | 0.06 |

Order of Mg/Sc/In/Sm in those boxes. α is the Warren–Cowley parameter of a shell, with its number of neighbours: negative where unlike neighbours are commoner than by chance. The strongest wave's share of the occupations' variance, and the correlation beyond a quarter of the box along each axis (a root mean square), are near 0 without long-range order. Both leave out the order that comes from each element's preference for kinds of site, which the next table has, so they are also 0 in a crystal that is fully ordered in that way
| T (K) | α at 3.90 Å (8) | α at 5.57 Å (12) | α at 6.68 Å (6) | α at 7.79 Å (20) | α at 8.80 Å (24) | Strongest wave | Far along a | Far along b | Far along c |
| --- | --- | --- | --- | --- | --- | --- | --- | --- | --- |
| 40000 | 0.000 | 0.000 | 0.000 | −0.001 | −0.001 | 0.020 | 0.02 | 0.01 | 0.02 |
| 16000 | 0.000 | −0.001 | −0.001 | −0.001 | 0.000 | 0.020 | 0.02 | 0.02 | 0.02 |
| 9000 | −0.001 | 0.000 | −0.001 | 0.000 | 0.000 | 0.020 | 0.02 | 0.02 | 0.02 |
| 6000 | −0.001 | −0.001 | −0.001 | 0.000 | −0.001 | 0.020 | 0.02 | 0.02 | 0.02 |
| 4000 | −0.001 | −0.002 | 0.000 | 0.000 | −0.001 | 0.020 | 0.02 | 0.02 | 0.02 |
| 3000 | −0.002 | 0.000 | 0.000 | −0.001 | −0.001 | 0.020 | 0.02 | 0.02 | 0.02 |
| 2400 | −0.002 | 0.000 | 0.001 | −0.001 | 0.000 | 0.020 | 0.02 | 0.02 | 0.01 |
| 2000 | −0.002 | 0.000 | 0.000 | −0.001 | 0.000 | 0.020 | 0.02 | 0.01 | 0.02 |
| 1700 | −0.003 | 0.000 | 0.001 | −0.001 | −0.001 | 0.020 | 0.02 | 0.01 | 0.02 |
| 1450 | −0.003 | 0.001 | 0.002 | −0.001 | −0.001 | 0.020 | 0.02 | 0.02 | 0.02 |
| 1200 | −0.004 | 0.001 | 0.004 | −0.001 | 0.000 | 0.020 | 0.02 | 0.02 | 0.02 |
| 1050 | −0.005 | 0.003 | 0.007 | −0.003 | 0.000 | 0.020 | 0.02 | 0.02 | 0.02 |
| 900 | −0.007 | 0.006 | 0.014 | −0.005 | 0.002 | 0.020 | 0.02 | 0.02 | 0.02 |
| 780 | −0.010 | 0.011 | 0.027 | −0.009 | 0.003 | 0.020 | 0.02 | 0.02 | 0.02 |
| 680 | −0.017 | 0.021 | 0.049 | −0.017 | 0.009 | 0.018 | 0.02 | 0.02 | 0.02 |
| 600 | −0.023 | 0.033 | 0.080 | −0.026 | 0.014 | 0.017 | 0.01 | 0.01 | 0.02 |
| 568 | −0.025 | 0.038 | 0.091 | −0.031 | 0.018 | 0.017 | 0.01 | 0.01 | 0.01 |
| 545 | −0.025 | 0.042 | 0.103 | −0.034 | 0.020 | 0.017 | 0.01 | 0.01 | 0.02 |
| 520 | −0.027 | 0.045 | 0.116 | −0.038 | 0.024 | 0.017 | 0.01 | 0.01 | 0.01 |
| 499 | −0.026 | 0.049 | 0.127 | −0.041 | 0.027 | 0.016 | 0.01 | 0.01 | 0.01 |
| 477 | −0.025 | 0.052 | 0.142 | −0.046 | 0.032 | 0.016 | 0.01 | 0.01 | 0.01 |
| 450 | −0.024 | 0.057 | 0.165 | −0.052 | 0.039 | 0.014 | 0.01 | 0.01 | 0.01 |
| 431 | −0.023 | 0.061 | 0.183 | −0.057 | 0.046 | 0.012 | 0.01 | 0.01 | 0.01 |
| 409 | −0.022 | 0.066 | 0.202 | −0.063 | 0.051 | 0.010 | 0.01 | 0.01 | 0.01 |
| 390 | −0.024 | 0.070 | 0.220 | −0.068 | 0.056 | 0.009 | 0.01 | 0.01 | 0.01 |
| 363 | −0.025 | 0.077 | 0.245 | −0.074 | 0.062 | 0.008 | 0.01 | 0.01 | 0.01 |
| 340 | −0.026 | 0.082 | 0.264 | −0.079 | 0.066 | 0.008 | 0.01 | 0.01 | 0.01 |
| 300 | −0.030 | 0.089 | 0.295 | −0.087 | 0.072 | 0.006 | 0.01 | 0.01 | 0.01 |
| 260 | −0.033 | 0.095 | 0.319 | −0.092 | 0.076 | 0.006 | 0.01 | 0.01 | 0.01 |
| 225 | −0.037 | 0.100 | 0.339 | −0.097 | 0.079 | 0.004 | 0.01 | 0.01 | 0.01 |
| 195 | −0.041 | 0.103 | 0.357 | −0.100 | 0.082 | 0.004 | 0.00 | 0.00 | 0.00 |
| 170 | −0.045 | 0.106 | 0.371 | −0.104 | 0.085 | 0.003 | 0.00 | 0.00 | 0.00 |
| 145 | −0.048 | 0.107 | 0.381 | −0.106 | 0.087 | 0.002 | 0.00 | 0.00 | 0.00 |
| 125 | −0.051 | 0.109 | 0.390 | −0.108 | 0.089 | 0.001 | 0.00 | 0.00 | 0.00 |
| 105 | −0.053 | 0.110 | 0.397 | −0.109 | 0.090 | 0.001 | 0.00 | 0.00 | 0.00 |
| 90 | −0.054 | 0.110 | 0.399 | −0.110 | 0.091 | 0.000 | 0.00 | 0.00 | 0.00 |
| 75 | −0.054 | 0.110 | 0.401 | −0.110 | 0.091 | 0.000 | 0.00 | 0.00 | 0.00 |
| 62 | −0.055 | 0.110 | 0.402 | −0.110 | 0.092 | 0.000 | 0.00 | 0.00 | 0.00 |
| 50 | −0.055 | 0.110 | 0.403 | −0.110 | 0.092 | 0.000 | 0.00 | 0.00 | 0.00 |
| 40 | −0.055 | 0.111 | 0.404 | −0.110 | 0.092 | 0.000 | 0.00 | 0.00 | 0.00 |

The three sizes side by side, as 4×4×1 / 6×6×2 / 12×6×2 cells, with about 2667 / 177 / 56 kept sweeps at each temperature. A larger box whose energy stays above a smaller one's may have fallen out of equilibrium, and its entropy is then too high
| T (K) | Energy (meV/atom) | Heat capacity (k per shared site) | Strongest wave of Mg/Sc/In/Sm |
| --- | --- | --- | --- |
| 40000 | 15.72 / 15.73 / 15.73 | 0.00 / 0.00 / 0.00 | 0.15 / 0.04 / 0.02 |
| 16000 | 15.69 / 15.69 / 15.69 | 0.00 / 0.00 / 0.00 | 0.15 / 0.04 / 0.02 |
| 9000 | 15.62 / 15.63 / 15.63 | 0.00 / 0.00 / 0.00 | 0.15 / 0.04 / 0.02 |
| 6000 | 15.55 / 15.56 / 15.56 | 0.00 / 0.00 / 0.00 | 0.15 / 0.04 / 0.02 |
| 4000 | 15.45 / 15.46 / 15.46 | 0.00 / 0.00 / 0.00 | 0.15 / 0.04 / 0.02 |
| 3000 | 15.34 / 15.36 / 15.34 | 0.01 / 0.01 / 0.01 | 0.15 / 0.04 / 0.02 |
| 2400 | 15.22 / 15.23 / 15.23 | 0.01 / 0.01 / 0.01 | 0.15 / 0.04 / 0.02 |
| 2000 | 15.09 / 15.10 / 15.09 | 0.02 / 0.02 / 0.02 | 0.15 / 0.04 / 0.02 |
| 1700 | 14.95 / 14.95 / 14.96 | 0.03 / 0.02 / 0.03 | 0.15 / 0.04 / 0.02 |
| 1450 | 14.75 / 14.77 / 14.74 | 0.04 / 0.04 / 0.04 | 0.15 / 0.04 / 0.02 |
| 1200 | 14.43 / 14.44 / 14.45 | 0.08 / 0.08 / 0.07 | 0.15 / 0.04 / 0.02 |
| 1050 | 14.07 / 14.08 / 14.07 | 0.14 / 0.13 / 0.13 | 0.15 / 0.04 / 0.02 |
| 900 | 13.41 / 13.42 / 13.43 | 0.28 / 0.27 / 0.25 | 0.15 / 0.04 / 0.02 |
| 780 | 12.27 / 12.36 / 12.31 | 0.56 / 0.49 / 0.48 | 0.15 / 0.04 / 0.02 |
| 680 | 10.59 / 10.70 / 10.72 | 0.85 / 0.78 / 0.61 | 0.14 / 0.03 / 0.02 |
| 600 | 8.86 / 8.95 / 9.01 | 0.97 / 0.98 / 0.93 | 0.12 / 0.03 / 0.02 |
| 568 | 8.14 / 8.23 / 8.28 | 1.06 / 0.98 / 0.96 | 0.12 / 0.03 / 0.02 |
| 545 | 7.55 / 7.72 / 7.70 | 1.06 / 1.02 / 0.97 | 0.11 / 0.03 / 0.02 |
| 520 | 6.97 / 7.08 / 7.06 | 1.13 / 1.14 / 0.98 | 0.11 / 0.03 / 0.02 |
| 499 | 6.38 / 6.49 / 6.56 | 1.18 / 1.30 / 1.09 | 0.10 / 0.03 / 0.02 |
| 477 | 5.72 / 5.88 / 5.94 | 1.25 / 1.27 / 1.15 | 0.10 / 0.03 / 0.02 |
| 450 | 4.95 / 5.05 / 5.06 | 1.48 / 1.33 / 1.32 | 0.09 / 0.02 / 0.01 |
| 431 | 4.24 / 4.40 / 4.41 | 1.33 / 1.28 / 1.17 | 0.08 / 0.02 / 0.01 |
| 409 | 3.57 / 3.78 / 3.78 | 1.15 / 1.13 / 1.03 | 0.07 / 0.02 / 0.01 |
| 390 | 3.12 / 3.22 / 3.28 | 1.16 / 1.12 / 1.02 | 0.06 / 0.02 / 0.01 |
| 363 | 2.43 / 2.56 / 2.60 | 0.93 / 0.96 / 0.94 | 0.05 / 0.02 / 0.01 |
| 340 | 1.96 / 2.11 / 2.12 | 0.78 / 0.89 / 0.65 | 0.05 / 0.01 / 0.01 |
| 300 | 1.26 / 1.36 / 1.46 | 0.61 / 0.55 / 0.43 | 0.04 / 0.01 / 0.01 |
| 260 | 0.75 / 0.89 / 1.01 | 0.46 / 0.40 / 0.31 | 0.03 / 0.01 / 0.01 |
| 225 | 0.45 / 0.57 / 0.70 | 0.40 / 0.28 / 0.20 | 0.02 / 0.01 / 0.00 |
| 195 | 0.25 / 0.34 / 0.49 | 0.19 / 0.11 / 0.17 | 0.01 / 0.01 / 0.00 |
| 170 | 0.14 / 0.25 / 0.34 | 0.12 / 0.07 / 0.08 | 0.01 / 0.00 / 0.00 |
| 145 | 0.07 / 0.16 / 0.24 | 0.09 / 0.08 / 0.08 | 0.00 / 0.00 / 0.00 |
| 125 | 0.03 / 0.09 / 0.16 | 0.06 / 0.07 / 0.08 | 0.00 / 0.00 / 0.00 |
| 105 | 0.01 / 0.05 / 0.10 | 0.02 / 0.02 / 0.04 | 0.00 / 0.00 / 0.00 |
| 90 | 0.00 / 0.03 / 0.08 | 0.01 / 0.05 / 0.02 | 0.00 / 0.00 / 0.00 |
| 75 | 0.00 / 0.01 / 0.07 | 0.00 / 0.01 / 0.02 | 0.00 / 0.00 / 0.00 |
| 62 | 0.00 / 0.00 / 0.05 | 0.00 / 0.00 / 0.03 | 0.00 / 0.00 / 0.00 |
| 50 | 0.00 / 0.00 / 0.04 | 0.00 / 0.01 / 0.02 | 0.00 / 0.00 / 0.00 |
| 40 | 0.00 / 0.00 / 0.04 | 0.00 / 0.00 / 0.06 | 0.00 / 0.00 / 0.00 |
